# Ordering by a cluster expansion and Monte Carlo: Mg5Zn4O2F14

DFT here is VASP in r²SCAN+rVV10.

## The cells

The lattice of Mg5Zn4O2F14 (F1), in its primitive cell (Å, degrees and fractional coordinates), with the shared sites' fillings Mg 0.556, Zn 0.444
Cm; a 3.111, b 4.685, c 19.405, α 90.0, β 94.6, γ 90.0
F 0.214 0.521 0.429
Mg/Zn 0.334 0.766 0.668
Mg/Zn 0.453 0.762 0.905
Mg/Zn 0.571 0.761 0.142
Mg/Zn 0.249 0.821 0.497
Mg/Zn 0.699 0.264 0.398
Mg/Zn 0.784 0.322 0.567
Mg/Zn 0.894 0.259 0.787
Mg/Zn 0.012 0.261 0.024
Mg/Zn 0.130 0.264 0.259
F 0.817 0.014 0.634
F 0.373 0.050 0.745
F 0.489 0.063 0.978
F 0.535 0.460 0.069
F 0.608 0.054 0.216
O 0.744 0.060 0.488
F 0.855 0.549 0.711
F 0.930 0.962 0.861
F 0.048 0.961 0.096
F 0.176 0.062 0.352
F 0.653 0.456 0.305
O 0.289 0.560 0.577
F 0.416 0.463 0.832
F 0.976 0.562 0.951
F 0.093 0.559 0.186

The last line of VASP's OSZICAR on the fine mesh, in eV for the primitive cell
F1-1, 25 atoms: 1 F= -.18493869E+03 E0= -.18493869E+03  d E =-.300252E-11
F1-21, 50 atoms: 1 F= -.36962908E+03 E0= -.36962908E+03  d E =-.242129E-14
O3, 25 atoms: 1 F= -.18478013E+03 E0= -.18478013E+03  d E =-.140447E-20
O4, 50 atoms: 1 F= -.36948598E+03 E0= -.36948598E+03  d E =-.422282E-11
O5, 25 atoms: 1 F= -.18473464E+03 E0= -.18473464E+03  d E =-.209892E-18
O6, 25 atoms: 1 F= -.18472612E+03 E0= -.18472612E+03  d E =-.102222E-24
O7, 25 atoms: 1 F= -.18472549E+03 E0= -.18472549E+03  d E =-.147612E-26
F1-133, 50 atoms: 1 F= -.36943951E+03 E0= -.36943951E+03  d E =-.189097E-30
O9, 25 atoms: 1 F= -.18469156E+03 E0= -.18469156E+03  d E =-.611619E-17
O10, 25 atoms: 1 F= -.18467544E+03 E0= -.18467544E+03  d E =-.233893E-22
O11, 25 atoms: 1 F= -.18467258E+03 E0= -.18467258E+03  d E =-.170692E-30
F1-235, 50 atoms: 1 F= -.36922080E+03 E0= -.36922080E+03  d E =-.883245E-30
O13, 25 atoms: 1 F= -.18451480E+03 E0= -.18451480E+03  d E =-.159381E-27
O14, 25 atoms: 1 F= -.18451081E+03 E0= -.18451081E+03  d E =-.171304E-28
O15, 25 atoms: 1 F= -.18448018E+03 E0= -.18448018E+03  d E =-.100341E-13
O16, 25 atoms: 1 F= -.18446475E+03 E0= -.18446475E+03  d E =-.111165E-31
O17, 25 atoms: 1 F= -.18378918E+03 E0= -.18378918E+03  d E =-.408972E-14
O18, 25 atoms: 1 F= -.18357787E+03 E0= -.18357787E+03  d E =-.560923E-23
O19, 25 atoms: 1 F= -.18351821E+03 E0= -.18351821E+03  d E =-.355049E-24
F1-SQS, 50 atoms: 1 F= -.36696989E+03 E0= -.36696989E+03  d E =-.732673E-13
O21, 25 atoms: 1 F= -.18331674E+03 E0= -.18331674E+03  d E =-.842759E-13

Orderings in DFT, in meV per atom from the lowest. Those without an earlier name are named O with their rank
| Ordering | Atoms | Space group | Volume (Å³/atom) | Gap in r²SCAN+rVV10 (eV) | DFT | Predicted with it left out |
| --- | --- | --- | --- | --- | --- | --- |
| F1-1 | 25 | Cm | 11.14 | 2.542 | 0.00 | 0.15 |
| F1-21 | 50 | P1 | 11.15 | 2.622 | 4.97 | 4.97 |
| O3 | 25 | Cm | 11.14 | 2.657 | 6.34 | 5.86 |
| O4 | 50 | P1 | 11.16 | 2.693 | 7.83 | 7.70 |
| O5 | 25 | Cm | 11.16 | 2.674 | 8.16 | 8.13 |
| O6 | 25 | Cm | 11.17 | 2.703 | 8.50 | 8.29 |
| O7 | 25 | Cm | 11.16 | 2.708 | 8.53 | 8.65 |
| F1-133 | 50 | P1 | 11.17 | 2.709 | 8.76 | 8.62 |
| O9 | 25 | P1 | 11.18 | 2.617 | 9.89 | 9.87 |
| O10 | 25 | Cm | 11.19 | 2.699 | 10.53 | 10.56 |
| O11 | 25 | Cm | 11.19 | 2.695 | 10.64 | 10.59 |
| F1-235 | 50 | P1 | 11.17 | 2.751 | 13.13 | 13.10 |
| O13 | 25 | Cm | 11.18 | 2.843 | 16.96 | 16.94 |
| O14 | 25 | Cm | 11.18 | 2.858 | 17.12 | 17.37 |
| O15 | 25 | Cm | 11.19 | 2.829 | 18.34 | 18.94 |
| O16 | 25 | Cm | 11.20 | 2.893 | 18.96 | 19.16 |
| O17 | 25 | Cm | 11.22 | 3.451 | 45.98 | 45.73 |
| O18 | 25 | Cm | 11.24 | 3.551 | 54.43 | 54.19 |
| O19 | 25 | Cm | 11.25 | 3.465 | 56.82 | 57.31 |
| F1-SQS | 50 | P1 | 11.24 | 3.643 | 58.15 | 57.90 |
| O21 | 25 | Cm | 11.24 | 3.576 | 64.88 | 64.82 |

## The lowest new orderings as DFT relaxed them

O3: a 3.089, b 4.647, c 19.471, α 89.8, β 94.5, γ 90.0
F 0.214 0.518 0.428
Mg 0.335 0.772 0.670
Mg 0.452 0.766 0.904
Mg 0.569 0.762 0.137
Zn 0.250 0.816 0.500
Zn 0.698 0.253 0.396
Zn 0.782 0.323 0.564
Mg 0.894 0.265 0.787
Mg 0.010 0.264 0.021
Zn 0.128 0.265 0.256
F 0.817 0.004 0.634
F 0.373 0.059 0.745
F 0.487 0.067 0.975
F 0.533 0.460 0.066
F 0.605 0.052 0.210
O 0.743 0.057 0.487
F 0.856 0.556 0.712
F 0.930 0.966 0.859
F 0.046 0.960 0.091
F 0.174 0.045 0.348
F 0.652 0.467 0.304
O 0.290 0.557 0.580
F 0.416 0.470 0.831
F 0.975 0.566 0.949
F 0.091 0.563 0.181
Energy 6.34 meV per atom.

O5: a 3.089, b 4.652, c 19.474, α 89.8, β 94.5, γ 90.0
F 0.213 0.520 0.426
Mg 0.334 0.771 0.668
Mg 0.454 0.767 0.908
Mg 0.570 0.762 0.140
Zn 0.249 0.817 0.498
Zn 0.697 0.254 0.394
Zn 0.781 0.323 0.563
Zn 0.894 0.266 0.788
Mg 0.012 0.264 0.024
Mg 0.128 0.264 0.256
F 0.816 0.005 0.633
F 0.373 0.047 0.745
F 0.490 0.063 0.979
F 0.534 0.466 0.068
F 0.607 0.054 0.213
O 0.742 0.058 0.485
F 0.854 0.554 0.708
F 0.932 0.969 0.864
F 0.048 0.964 0.096
F 0.173 0.049 0.346
F 0.650 0.458 0.301
O 0.289 0.558 0.577
F 0.416 0.482 0.832
F 0.976 0.562 0.951
F 0.092 0.557 0.184
Energy 8.16 meV per atom.

O6: a 3.091, b 4.658, c 19.460, α 89.9, β 94.6, γ 90.0
F 0.213 0.519 0.427
Mg 0.335 0.773 0.669
Zn 0.453 0.766 0.905
Mg 0.571 0.761 0.141
Zn 0.250 0.817 0.499
Zn 0.697 0.253 0.395
Zn 0.782 0.323 0.563
Mg 0.893 0.267 0.786
Mg 0.012 0.263 0.025
Mg 0.128 0.264 0.257
F 0.816 0.004 0.633
F 0.372 0.059 0.744
F 0.490 0.068 0.979
F 0.535 0.462 0.069
F 0.607 0.055 0.214
O 0.743 0.057 0.485
F 0.855 0.556 0.710
F 0.930 0.975 0.859
F 0.048 0.961 0.096
F 0.173 0.048 0.346
F 0.651 0.458 0.302
O 0.289 0.557 0.578
F 0.415 0.470 0.829
F 0.976 0.558 0.952
F 0.092 0.559 0.185
Energy 8.50 meV per atom.

O7: a 3.090, b 4.653, c 19.471, α 89.8, β 94.5, γ 90.0
F 0.213 0.520 0.429
Mg 0.336 0.772 0.671
Mg 0.452 0.765 0.904
Mg 0.571 0.762 0.143
Zn 0.250 0.817 0.501
Zn 0.697 0.254 0.397
Zn 0.782 0.323 0.565
Mg 0.894 0.266 0.788
Zn 0.010 0.264 0.024
Mg 0.128 0.264 0.259
F 0.818 0.004 0.635
F 0.373 0.058 0.746
F 0.488 0.056 0.977
F 0.533 0.474 0.069
F 0.607 0.052 0.217
O 0.743 0.058 0.488
F 0.856 0.555 0.712
F 0.930 0.970 0.860
F 0.048 0.964 0.099
F 0.173 0.049 0.348
F 0.651 0.458 0.304
O 0.290 0.558 0.580
F 0.415 0.472 0.831
F 0.974 0.564 0.948
F 0.092 0.556 0.186
Energy 8.53 meV per atom.

O9: a 3.089, b 4.658, c 19.488, α 90.2, β 94.5, γ 90.0
F 0.211 0.516 0.427
Zn 0.336 0.760 0.667
Mg 0.454 0.760 0.909
Mg 0.569 0.762 0.142
Zn 0.247 0.827 0.498
Mg 0.694 0.274 0.393
Zn 0.781 0.324 0.562
Zn 0.896 0.256 0.790
Mg 0.012 0.261 0.026
Mg 0.127 0.268 0.257
F 0.819 0.019 0.633
F 0.375 0.036 0.748
F 0.490 0.058 0.982
F 0.534 0.462 0.070
F 0.606 0.056 0.215
O 0.740 0.063 0.484
F 0.857 0.540 0.711
F 0.933 0.962 0.866
F 0.047 0.964 0.098
F 0.172 0.069 0.349
F 0.649 0.463 0.303
O 0.288 0.563 0.576
F 0.418 0.472 0.835
F 0.976 0.557 0.954
F 0.091 0.561 0.186
Energy 9.89 meV per atom.

O10: a 3.091, b 4.659, c 19.479, α 90.2, β 94.5, γ 90.0
F 0.213 0.517 0.428
Zn 0.336 0.762 0.669
Mg 0.451 0.758 0.905
Mg 0.570 0.762 0.143
Zn 0.249 0.829 0.500
Mg 0.696 0.276 0.395
Zn 0.782 0.325 0.563
Mg 0.895 0.255 0.789
Zn 0.009 0.260 0.024
Mg 0.128 0.266 0.259
F 0.818 0.019 0.634
F 0.374 0.048 0.747
F 0.487 0.050 0.978
F 0.533 0.471 0.070
F 0.608 0.052 0.218
O 0.742 0.065 0.485
F 0.858 0.542 0.713
F 0.930 0.961 0.862
F 0.048 0.963 0.100
F 0.175 0.071 0.351
F 0.651 0.463 0.304
O 0.289 0.564 0.578
F 0.416 0.460 0.833
F 0.973 0.560 0.949
F 0.091 0.557 0.186
Energy 10.53 meV per atom.

O11: a 3.091, b 4.657, c 19.490, α 90.1, β 94.5, γ 90.0
F 0.213 0.519 0.427
Zn 0.334 0.763 0.668
Mg 0.452 0.759 0.904
Zn 0.570 0.760 0.139
Zn 0.249 0.830 0.498
Mg 0.697 0.277 0.394
Zn 0.781 0.327 0.562
Mg 0.894 0.256 0.788
Mg 0.010 0.260 0.020
Mg 0.129 0.262 0.258
F 0.816 0.021 0.633
F 0.373 0.049 0.746
F 0.488 0.057 0.977
F 0.532 0.461 0.064
F 0.609 0.048 0.217
O 0.742 0.066 0.484
F 0.856 0.543 0.712
F 0.930 0.962 0.861
F 0.047 0.974 0.095
F 0.175 0.070 0.351
F 0.651 0.461 0.302
O 0.288 0.566 0.577
F 0.416 0.461 0.832
F 0.974 0.557 0.948
F 0.092 0.545 0.184
Energy 10.64 meV per atom.

O13: a 3.086, b 4.640, c 19.571, α 89.8, β 94.5, γ 90.0
F 0.214 0.514 0.429
Mg 0.335 0.771 0.670
Mg 0.451 0.765 0.903
Zn 0.569 0.760 0.138
Zn 0.251 0.821 0.501
Mg 0.698 0.272 0.397
Zn 0.782 0.321 0.564
Mg 0.893 0.264 0.787
Mg 0.009 0.264 0.019
Zn 0.130 0.259 0.259
F 0.817 0.005 0.635
F 0.373 0.055 0.745
F 0.488 0.059 0.975
F 0.531 0.465 0.062
F 0.608 0.039 0.217
O 0.743 0.059 0.487
F 0.856 0.554 0.711
F 0.930 0.970 0.860
F 0.047 0.976 0.093
F 0.177 0.062 0.354
F 0.653 0.467 0.305
O 0.290 0.558 0.580
F 0.415 0.471 0.830
F 0.973 0.560 0.947
F 0.091 0.544 0.182
Energy 16.96 meV per atom.

O14: a 3.087, b 4.645, c 19.550, α 89.9, β 94.5, γ 90.0
F 0.214 0.512 0.428
Mg 0.335 0.771 0.669
Zn 0.452 0.765 0.904
Mg 0.570 0.760 0.140
Zn 0.250 0.820 0.500
Mg 0.698 0.270 0.395
Zn 0.782 0.321 0.563
Mg 0.893 0.265 0.785
Mg 0.012 0.262 0.024
Zn 0.129 0.261 0.258
F 0.817 0.005 0.634
F 0.372 0.054 0.745
F 0.490 0.061 0.980
F 0.534 0.466 0.067
F 0.607 0.041 0.215
O 0.743 0.058 0.486
F 0.855 0.553 0.710
F 0.930 0.979 0.860
F 0.048 0.966 0.096
F 0.176 0.062 0.353
F 0.652 0.467 0.305
O 0.289 0.557 0.579
F 0.414 0.471 0.828
F 0.975 0.553 0.950
F 0.091 0.555 0.182
Energy 17.12 meV per atom.

O15: a 3.087, b 4.651, c 19.553, α 89.9, β 94.5, γ 90.0
F 0.212 0.512 0.425
Mg 0.333 0.770 0.666
Zn 0.453 0.766 0.906
Mg 0.571 0.761 0.142
Zn 0.248 0.819 0.497
Mg 0.696 0.269 0.392
Zn 0.780 0.320 0.560
Zn 0.892 0.265 0.784
Mg 0.013 0.262 0.026
Mg 0.128 0.263 0.257
F 0.815 0.005 0.631
F 0.371 0.043 0.743
F 0.491 0.061 0.982
F 0.535 0.466 0.069
F 0.608 0.051 0.215
O 0.741 0.057 0.482
F 0.853 0.552 0.705
F 0.931 0.979 0.862
F 0.049 0.966 0.098
F 0.174 0.065 0.348
F 0.651 0.459 0.301
O 0.288 0.557 0.575
F 0.414 0.480 0.828
F 0.976 0.551 0.951
F 0.092 0.555 0.184
Energy 18.34 meV per atom.

O16: a 3.088, b 4.651, c 19.553, α 89.8, β 94.5, γ 90.0
F 0.213 0.511 0.427
Mg 0.334 0.770 0.668
Zn 0.451 0.765 0.903
Mg 0.572 0.761 0.144
Zn 0.249 0.819 0.499
Mg 0.697 0.269 0.394
Zn 0.781 0.320 0.562
Mg 0.892 0.265 0.784
Zn 0.012 0.263 0.025
Mg 0.129 0.263 0.259
F 0.816 0.004 0.632
F 0.372 0.053 0.743
F 0.490 0.054 0.980
F 0.535 0.475 0.070
F 0.609 0.049 0.218
O 0.742 0.057 0.484
F 0.854 0.552 0.708
F 0.929 0.980 0.858
F 0.050 0.966 0.100
F 0.175 0.065 0.350
F 0.652 0.459 0.303
O 0.289 0.556 0.577
F 0.413 0.472 0.826
F 0.974 0.554 0.948
F 0.093 0.553 0.186
Energy 18.96 meV per atom.

O17: a 3.111, b 4.669, c 19.375, α 90.1, β 94.6, γ 90.0
F 0.212 0.527 0.428
Zn 0.336 0.765 0.668
Mg 0.452 0.758 0.905
Mg 0.570 0.761 0.143
Zn 0.249 0.830 0.499
Zn 0.697 0.258 0.397
Mg 0.785 0.328 0.569
Mg 0.895 0.256 0.789
Zn 0.009 0.260 0.024
Mg 0.128 0.265 0.259
F 0.819 0.030 0.634
F 0.374 0.050 0.747
F 0.487 0.052 0.977
F 0.533 0.469 0.070
F 0.606 0.055 0.216
O 0.743 0.070 0.488
F 0.857 0.543 0.712
F 0.930 0.960 0.861
F 0.048 0.960 0.099
F 0.173 0.053 0.348
F 0.650 0.459 0.303
O 0.290 0.566 0.578
F 0.416 0.461 0.832
F 0.974 0.559 0.949
F 0.091 0.558 0.186
Energy 45.98 meV per atom.

O18: a 3.108, b 4.667, c 19.436, α 89.8, β 94.6, γ 90.0
F 0.212 0.528 0.425
Mg 0.333 0.770 0.666
Mg 0.452 0.765 0.904
Mg 0.571 0.762 0.142
Mg 0.246 0.817 0.493
Zn 0.698 0.256 0.396
Zn 0.781 0.327 0.562
Zn 0.893 0.264 0.785
Zn 0.012 0.264 0.023
Mg 0.129 0.263 0.257
F 0.816 0.006 0.632
F 0.372 0.045 0.743
F 0.489 0.055 0.977
F 0.534 0.472 0.069
F 0.608 0.053 0.215
O 0.742 0.057 0.485
F 0.853 0.553 0.706
F 0.931 0.967 0.861
F 0.049 0.963 0.098
F 0.173 0.049 0.347
F 0.651 0.456 0.302
O 0.287 0.563 0.574
F 0.415 0.479 0.829
F 0.974 0.563 0.948
F 0.093 0.557 0.185
Energy 54.43 meV per atom.

O19: a 3.106, b 4.667, c 19.465, α 90.1, β 94.6, γ 90.0
F 0.213 0.532 0.426
Zn 0.333 0.762 0.665
Mg 0.453 0.758 0.907
Zn 0.571 0.757 0.141
Mg 0.247 0.831 0.494
Mg 0.698 0.282 0.395
Zn 0.781 0.331 0.562
Zn 0.894 0.255 0.788
Mg 0.011 0.257 0.022
Mg 0.129 0.259 0.259
F 0.816 0.025 0.633
F 0.373 0.035 0.747
F 0.490 0.052 0.980
F 0.533 0.459 0.066
F 0.610 0.044 0.219
O 0.742 0.069 0.484
F 0.855 0.542 0.709
F 0.932 0.961 0.864
F 0.049 0.973 0.098
F 0.176 0.074 0.353
F 0.652 0.459 0.303
O 0.287 0.572 0.574
F 0.416 0.469 0.833
F 0.975 0.554 0.951
F 0.093 0.542 0.185
Energy 56.82 meV per atom.

O21: a 3.102, b 4.646, c 19.563, α 89.6, β 94.5, γ 90.0
F 0.214 0.517 0.428
Mg 0.333 0.773 0.667
Mg 0.452 0.765 0.905
Zn 0.569 0.757 0.139
Zn 0.250 0.824 0.499
Mg 0.698 0.272 0.397
Mg 0.784 0.320 0.567
Zn 0.893 0.265 0.786
Mg 0.010 0.262 0.020
Zn 0.130 0.255 0.260
F 0.817 0.017 0.634
F 0.372 0.046 0.744
F 0.488 0.058 0.977
F 0.531 0.464 0.063
F 0.609 0.036 0.217
O 0.744 0.065 0.488
F 0.853 0.555 0.707
F 0.931 0.968 0.862
F 0.047 0.973 0.094
F 0.177 0.062 0.355
F 0.652 0.463 0.305
O 0.289 0.559 0.578
F 0.415 0.480 0.830
F 0.974 0.557 0.948
F 0.091 0.540 0.182
Energy 64.88 meV per atom.

## Every temperature

Canonical Monte Carlo (mchammer), cooling 16 boxes of 12×6×2 cells with 1296 shared sites, for about 158 kept sweeps at each temperature. Energies are from the lowest ordering in DFT, and ± is the standard error over the boxes. Vibrations are left out. The random limit has 61.88 meV per atom (± 0.36 over refits, in its height over the lowest ordering's fitted energy), and an entropy of 0.2473 k per atom, from which the rest is integrated. Its error grows on cooling, and can take it below zero
| T (K) | Energy (meV/atom) | Heat capacity (k per shared site) | Entropy (k/atom) | Free energy (meV/atom) |
| --- | --- | --- | --- | --- |
| 40000 | 55.06 ± 0.06 | 0.004 ± 0.000 | 0.2463 | −793.98 |
| 16000 | 46.72 ± 0.05 | 0.028 ± 0.001 | 0.2421 | −287.06 |
| 9000 | 37.02 ± 0.06 | 0.070 ± 0.002 | 0.2323 | −143.15 |
| 6000 | 27.81 ± 0.06 | 0.120 ± 0.005 | 0.2175 | −84.63 |
| 4000 | 18.31 ± 0.04 | 0.171 ± 0.007 | 0.1945 | −48.73 |
| 3000 | 13.18 ± 0.03 | 0.143 ± 0.006 | 0.1772 | −32.61 |
| 2400 | 10.55 ± 0.02 | 0.116 ± 0.004 | 0.1657 | −23.72 |
| 2000 | 9.18 ± 0.02 | 0.104 ± 0.005 | 0.1584 | −18.12 |
| 1700 | 8.22 ± 0.01 | 0.098 ± 0.004 | 0.1523 | −14.10 |
| 1450 | 7.44 ± 0.01 | 0.106 ± 0.003 | 0.1465 | −10.87 |
| 1200 | 6.47 ± 0.01 | 0.139 ± 0.006 | 0.1380 | −7.80 |
| 1050 | 5.78 ± 0.01 | 0.159 ± 0.006 | 0.1309 | −6.06 |
| 900 | 5.00 ± 0.01 | 0.199 ± 0.008 | 0.1215 | −4.42 |
| 780 | 4.23 ± 0.01 | 0.207 ± 0.009 | 0.1108 | −3.22 |
| 680 | 3.53 ± 0.01 | 0.224 ± 0.006 | 0.0995 | −2.31 |
| 646 | 3.27 ± 0.01 | 0.243 ± 0.006 | 0.0951 | −2.02 |
| 620 | 3.06 ± 0.01 | 0.254 ± 0.006 | 0.0912 | −1.81 |
| 600 | 2.91 ± 0.01 | 0.255 ± 0.005 | 0.0883 | −1.66 |
| 569 | 2.66 ± 0.01 | 0.259 ± 0.006 | 0.0835 | −1.43 |
| 543 | 2.46 ± 0.00 | 0.262 ± 0.006 | 0.0792 | −1.25 |
| 520 | 2.27 ± 0.01 | 0.267 ± 0.006 | 0.0751 | −1.09 |
| 491 | 2.03 ± 0.01 | 0.268 ± 0.006 | 0.0696 | −0.91 |
| 465 | 1.81 ± 0.00 | 0.269 ± 0.004 | 0.0643 | −0.76 |
| 450 | 1.70 ± 0.01 | 0.262 ± 0.006 | 0.0613 | −0.68 |
| 439 | 1.61 ± 0.01 | 0.260 ± 0.009 | 0.0591 | −0.63 |
| 414 | 1.42 ± 0.01 | 0.237 ± 0.008 | 0.0540 | −0.50 |
| 390 | 1.23 ± 0.01 | 0.255 ± 0.008 | 0.0484 | −0.40 |
| 340 | 0.89 ± 0.01 | 0.201 ± 0.015 | 0.0374 | −0.21 |
| 300 | 0.62 ± 0.01 | 0.153 ± 0.010 | 0.0276 | −0.10 |
| 260 | 0.42 ± 0.01 | 0.125 ± 0.011 | 0.0194 | −0.02 |
| 225 | 0.26 ± 0.01 | 0.104 ± 0.015 | 0.0115 | 0.03 |
| 195 | 0.18 ± 0.01 | 0.052 ± 0.008 | 0.0074 | 0.06 |
| 170 | 0.12 ± 0.01 | 0.023 ± 0.005 | 0.0033 | 0.07 |
| 145 | 0.08 ± 0.00 | 0.005 ± 0.002 | 0.0007 | 0.07 |
| 125 | 0.08 ± 0.00 | 0.004 ± 0.002 | 0.0001 | 0.07 |
| 105 | 0.07 ± 0.00 | 0.002 ± 0.002 | −0.0008 | 0.07 |
| 90 | 0.06 ± 0.00 | 0.003 ± 0.003 | −0.0015 | 0.07 |
| 75 | 0.06 ± 0.00 | 0.000 ± 0.000 | −0.0016 | 0.07 |
| 62 | 0.06 ± 0.00 | 0.000 ± 0.000 | −0.0016 | 0.07 |
| 50 | 0.06 ± 0.00 | 0.000 ± 0.000 | −0.0016 | 0.07 |
| 40 | 0.06 ± 0.00 | 0.000 ± 0.000 | −0.0016 | 0.07 |

Order of Mg/Zn in those boxes. α is the Warren–Cowley parameter of a shell, with its number of neighbours: negative where unlike neighbours are commoner than by chance. The strongest wave's share of the occupations' variance, and the correlation beyond a quarter of the box along each axis (a root mean square), are near 0 without long-range order. Both leave out the order that comes from each element's preference for kinds of site, which the next table has, so they are also 0 in a crystal that is fully ordered in that way
| T (K) | α at 3.15 Å (4.67) | α at 3.62 Å (5.33) | α at 4.26 Å (0.222) | α at 4.62 Å (3.78) | α at 5.05 Å (0.222) | Strongest wave | Far along a | Far along b | Far along c |
| --- | --- | --- | --- | --- | --- | --- | --- | --- | --- |
| 40000 | −0.005 | 0.007 | −0.015 | 0.002 | −0.011 | 0.027 | 0.03 | 0.03 | 0.03 |
| 16000 | 0.005 | 0.021 | −0.056 | 0.012 | −0.055 | 0.026 | 0.03 | 0.03 | 0.03 |
| 9000 | 0.043 | 0.048 | −0.138 | 0.043 | −0.131 | 0.025 | 0.03 | 0.03 | 0.03 |
| 6000 | 0.105 | 0.082 | −0.243 | 0.083 | −0.218 | 0.023 | 0.02 | 0.03 | 0.03 |
| 4000 | 0.198 | 0.131 | −0.403 | 0.148 | −0.347 | 0.021 | 0.02 | 0.02 | 0.03 |
| 3000 | 0.268 | 0.171 | −0.503 | 0.198 | −0.439 | 0.019 | 0.02 | 0.02 | 0.02 |
| 2400 | 0.313 | 0.203 | −0.571 | 0.236 | −0.499 | 0.018 | 0.02 | 0.02 | 0.02 |
| 2000 | 0.342 | 0.233 | −0.607 | 0.269 | −0.509 | 0.018 | 0.02 | 0.02 | 0.02 |
| 1700 | 0.373 | 0.267 | −0.638 | 0.303 | −0.546 | 0.017 | 0.02 | 0.02 | 0.02 |
| 1450 | 0.397 | 0.298 | −0.677 | 0.336 | −0.557 | 0.017 | 0.02 | 0.02 | 0.02 |
| 1200 | 0.438 | 0.342 | −0.720 | 0.388 | −0.587 | 0.016 | 0.02 | 0.02 | 0.02 |
| 1050 | 0.468 | 0.377 | −0.748 | 0.427 | −0.609 | 0.015 | 0.02 | 0.02 | 0.02 |
| 900 | 0.505 | 0.415 | −0.788 | 0.475 | −0.639 | 0.013 | 0.02 | 0.02 | 0.02 |
| 780 | 0.543 | 0.455 | −0.822 | 0.526 | −0.673 | 0.012 | 0.01 | 0.01 | 0.02 |
| 680 | 0.581 | 0.494 | −0.855 | 0.578 | −0.698 | 0.011 | 0.01 | 0.01 | 0.01 |
| 646 | 0.594 | 0.506 | −0.870 | 0.596 | −0.711 | 0.010 | 0.01 | 0.01 | 0.01 |
| 620 | 0.606 | 0.517 | −0.881 | 0.611 | −0.723 | 0.010 | 0.01 | 0.01 | 0.01 |
| 600 | 0.615 | 0.526 | −0.887 | 0.624 | −0.732 | 0.010 | 0.01 | 0.01 | 0.01 |
| 569 | 0.629 | 0.539 | −0.899 | 0.642 | −0.744 | 0.009 | 0.01 | 0.01 | 0.01 |
| 543 | 0.641 | 0.549 | −0.908 | 0.658 | −0.756 | 0.009 | 0.01 | 0.01 | 0.01 |
| 520 | 0.652 | 0.559 | −0.919 | 0.673 | −0.767 | 0.008 | 0.01 | 0.01 | 0.01 |
| 491 | 0.667 | 0.571 | −0.931 | 0.693 | −0.782 | 0.007 | 0.01 | 0.01 | 0.01 |
| 465 | 0.681 | 0.583 | −0.941 | 0.711 | −0.798 | 0.007 | 0.01 | 0.01 | 0.01 |
| 450 | 0.688 | 0.589 | −0.947 | 0.721 | −0.806 | 0.007 | 0.01 | 0.01 | 0.01 |
| 439 | 0.694 | 0.593 | −0.952 | 0.728 | −0.813 | 0.006 | 0.01 | 0.01 | 0.01 |
| 414 | 0.706 | 0.602 | −0.962 | 0.745 | −0.829 | 0.006 | 0.01 | 0.01 | 0.01 |
| 390 | 0.719 | 0.612 | −0.971 | 0.762 | −0.846 | 0.005 | 0.01 | 0.01 | 0.01 |
| 340 | 0.743 | 0.628 | −0.989 | 0.794 | −0.883 | 0.004 | 0.00 | 0.00 | 0.01 |
| 300 | 0.762 | 0.641 | −1.003 | 0.820 | −0.913 | 0.003 | 0.00 | 0.00 | 0.00 |
| 260 | 0.777 | 0.649 | −1.013 | 0.840 | −0.941 | 0.002 | 0.00 | 0.00 | 0.00 |
| 225 | 0.791 | 0.656 | −1.019 | 0.858 | −0.973 | 0.001 | 0.00 | 0.00 | 0.00 |
| 195 | 0.797 | 0.658 | −1.023 | 0.866 | −0.990 | 0.001 | 0.00 | 0.00 | 0.00 |
| 170 | 0.802 | 0.661 | −1.024 | 0.874 | −1.007 | 0.000 | 0.00 | 0.00 | 0.00 |
| 145 | 0.805 | 0.662 | −1.025 | 0.878 | −1.017 | 0.000 | 0.00 | 0.00 | 0.00 |
| 125 | 0.806 | 0.662 | −1.025 | 0.879 | −1.019 | 0.000 | 0.00 | 0.00 | 0.00 |
| 105 | 0.807 | 0.662 | −1.025 | 0.880 | −1.023 | 0.000 | 0.00 | 0.00 | 0.00 |
| 90 | 0.807 | 0.662 | −1.025 | 0.881 | −1.025 | 0.000 | 0.00 | 0.00 | 0.00 |
| 75 | 0.807 | 0.662 | −1.025 | 0.881 | −1.025 | 0.000 | 0.00 | 0.00 | 0.00 |
| 62 | 0.807 | 0.663 | −1.025 | 0.881 | −1.025 | 0.000 | 0.00 | 0.00 | 0.00 |
| 50 | 0.807 | 0.663 | −1.025 | 0.881 | −1.025 | 0.000 | 0.00 | 0.00 | 0.00 |
| 40 | 0.807 | 0.663 | −1.025 | 0.881 | −1.025 | 0.000 | 0.00 | 0.00 | 0.00 |

The three sizes side by side, as 6×4×1 / 12×6×1 / 12×6×2 cells, with about 2667 / 434 / 158 kept sweeps at each temperature. A larger box whose energy stays above a smaller one's may have fallen out of equilibrium, and its entropy is then too high
| T (K) | Energy (meV/atom) | Heat capacity (k per shared site) | Strongest wave of Mg/Zn |
| --- | --- | --- | --- |
| 40000 | 55.09 / 55.08 / 55.06 | 0.00 / 0.00 / 0.00 | 0.13 / 0.05 / 0.03 |
| 16000 | 46.63 / 46.69 / 46.72 | 0.03 / 0.03 / 0.03 | 0.13 / 0.05 / 0.03 |
| 9000 | 36.95 / 36.91 / 37.02 | 0.07 / 0.07 / 0.07 | 0.12 / 0.05 / 0.02 |
| 6000 | 27.71 / 27.81 / 27.81 | 0.13 / 0.13 / 0.12 | 0.11 / 0.04 / 0.02 |
| 4000 | 18.23 / 18.35 / 18.31 | 0.17 / 0.17 / 0.17 | 0.10 / 0.04 / 0.02 |
| 3000 | 13.14 / 13.21 / 13.18 | 0.15 / 0.16 / 0.14 | 0.09 / 0.04 / 0.02 |
| 2400 | 10.60 / 10.52 / 10.55 | 0.13 / 0.12 / 0.12 | 0.09 / 0.03 / 0.02 |
| 2000 | 9.15 / 9.13 / 9.18 | 0.10 / 0.11 / 0.10 | 0.08 / 0.03 / 0.02 |
| 1700 | 8.20 / 8.19 / 8.22 | 0.10 / 0.10 / 0.10 | 0.08 / 0.03 / 0.02 |
| 1450 | 7.39 / 7.42 / 7.44 | 0.11 / 0.11 / 0.11 | 0.08 / 0.03 / 0.02 |
| 1200 | 6.46 / 6.48 / 6.47 | 0.14 / 0.14 / 0.14 | 0.07 / 0.03 / 0.02 |
| 1050 | 5.76 / 5.79 / 5.78 | 0.16 / 0.16 / 0.16 | 0.07 / 0.03 / 0.01 |
| 900 | 4.94 / 4.98 / 5.00 | 0.19 / 0.19 / 0.20 | 0.06 / 0.02 / 0.01 |
| 780 | 4.20 / 4.22 / 4.23 | 0.22 / 0.21 / 0.21 | 0.06 / 0.02 / 0.01 |
| 680 | 3.47 / 3.52 / 3.53 | 0.24 / 0.24 / 0.22 | 0.05 / 0.02 / 0.01 |
| 646 | 3.22 / 3.26 / 3.27 | 0.24 / 0.25 / 0.24 | 0.05 / 0.02 / 0.01 |
| 620 | 3.03 / 3.05 / 3.06 | 0.25 / 0.25 / 0.25 | 0.04 / 0.02 / 0.01 |
| 600 | 2.86 / 2.91 / 2.91 | 0.25 / 0.25 / 0.25 | 0.04 / 0.02 / 0.01 |
| 569 | 2.61 / 2.65 / 2.66 | 0.26 / 0.26 / 0.26 | 0.04 / 0.02 / 0.01 |
| 543 | 2.41 / 2.46 / 2.46 | 0.26 / 0.26 / 0.26 | 0.04 / 0.02 / 0.01 |
| 520 | 2.23 / 2.26 / 2.27 | 0.26 / 0.27 / 0.27 | 0.04 / 0.01 / 0.01 |
| 491 | 1.96 / 2.02 / 2.03 | 0.25 / 0.26 / 0.27 | 0.03 / 0.01 / 0.01 |
| 465 | 1.76 / 1.81 / 1.81 | 0.26 / 0.27 / 0.27 | 0.03 / 0.01 / 0.01 |
| 450 | 1.66 / 1.70 / 1.70 | 0.26 / 0.25 / 0.26 | 0.03 / 0.01 / 0.01 |
| 439 | 1.54 / 1.61 / 1.61 | 0.26 / 0.26 / 0.26 | 0.03 / 0.01 / 0.01 |
| 414 | 1.36 / 1.40 / 1.42 | 0.25 / 0.24 / 0.24 | 0.02 / 0.01 / 0.01 |
| 390 | 1.19 / 1.22 / 1.23 | 0.26 / 0.23 / 0.25 | 0.02 / 0.01 / 0.01 |
| 340 | 0.80 / 0.84 / 0.89 | 0.22 / 0.20 / 0.20 | 0.01 / 0.01 / 0.00 |
| 300 | 0.57 / 0.60 / 0.62 | 0.19 / 0.18 / 0.15 | 0.01 / 0.00 / 0.00 |
| 260 | 0.34 / 0.39 / 0.42 | 0.14 / 0.16 / 0.12 | 0.00 / 0.00 / 0.00 |
| 225 | 0.17 / 0.25 / 0.26 | 0.10 / 0.09 / 0.10 | 0.00 / 0.00 / 0.00 |
| 195 | 0.10 / 0.15 / 0.18 | 0.06 / 0.06 / 0.05 | 0.00 / 0.00 / 0.00 |
| 170 | 0.07 / 0.10 / 0.12 | 0.01 / 0.04 / 0.02 | 0.00 / 0.00 / 0.00 |
| 145 | 0.06 / 0.08 / 0.08 | 0.00 / 0.02 / 0.01 | 0.00 / 0.00 / 0.00 |
| 125 | 0.06 / 0.06 / 0.08 | 0.00 / 0.00 / 0.00 | 0.00 / 0.00 / 0.00 |
| 105 | 0.06 / 0.06 / 0.07 | 0.00 / 0.00 / 0.00 | 0.00 / 0.00 / 0.00 |
| 90 | 0.06 / 0.06 / 0.06 | 0.00 / 0.00 / 0.00 | 0.00 / 0.00 / 0.00 |
| 75 | 0.06 / 0.06 / 0.06 | 0.00 / 0.00 / 0.00 | 0.00 / 0.00 / 0.00 |
| 62 | 0.06 / 0.06 / 0.06 | 0.00 / 0.00 / 0.00 | 0.00 / 0.00 / 0.00 |
| 50 | 0.06 / 0.06 / 0.06 | 0.00 / 0.00 / 0.00 | 0.00 / 0.00 / 0.00 |
| 40 | 0.06 / 0.06 / 0.06 | 0.00 / 0.00 / 0.00 | 0.00 / 0.00 / 0.00 |
